# The linear electro-optic effect: NaLi6Cr8CuO28, polymorph S64

The nominal charges in NaLi6Cr8CuO28 are Na +1, Li +1, Cr +6, Cu +1 and O -2.

The modes are from r²SCAN+rVV10, and the response to a field from r²SCAN, in our DFT code.

A field changes the inverse of ε∞ by r times the field, which is the linear electro-optic effect. In a field too fast for the crystal to change its shape, r has two parts. The electrons' is −4d/n⁴ along a principal axis, from the second-harmonic tensor d that was calculated with the piezoelectricity. In pm/V, with the light's pairs xx, yy, zz, yz, xz and xy as rows and the field along x, y and z as columns, it is:

```
 4.569   4.330   2.899
 0.116   0.561  -0.992
 0.478   0.830  -1.470
-3.801  -1.189   0.882
 2.739  -3.273   0.279
 4.339   0.252  -3.622
```

The ions' part comes from modes that both carry a dipole p and have a Raman tensor R. A field E moves the mode by p·E/ω², which changes ε∞ by 4πR/V times that. The dipoles and tensors are those calculated for the infrared and Raman spectra. Each mode gives the following to r₁₁, the largest entry of the whole, and to its own largest entry, in pm/V:

| cm⁻¹ | Symmetry | Size of p (e/√amu) | Size of R (Å²/√amu) | To r₁₁ | Its largest |
| --- | --- | --- | --- | --- | --- |
| 40.6 | A | 0.0523 | 0.878 | 0.0127 | 0.5440 |
| 42.9 | A | 0.0705 | 0.895 | 0.4039 | 0.6434 |
| 53.6 | A | 0.0254 | 1.149 | -0.0337 | 0.1421 |
| 55.9 | A | 0.0147 | 0.833 | 0.0705 | 0.0705 |
| 58.2 | A | 0.0389 | 1.177 | -0.1038 | 0.2870 |
| 60.9 | A | 0.0136 | 0.704 | -0.0245 | 0.0267 |
| 63.4 | A | 0.0249 | 1.372 | 0.0813 | 0.1013 |
| 66.4 | A | 0.0127 | 0.970 | 0.0062 | 0.0661 |
| 67.4 | A | 0.0290 | 0.877 | 0.1247 | 0.1247 |
| 77.1 | A | 0.0451 | 1.038 | 0.0444 | 0.1266 |
| 82.7 | A | 0.0733 | 1.496 | 0.2135 | 0.2861 |
| 89.4 | A | 0.0397 | 1.116 | -0.0239 | 0.1077 |
| 97.7 | A | 0.0342 | 1.241 | 0.0415 | 0.0631 |
| 101.2 | A | 0.0355 | 1.480 | 0.0165 | 0.1152 |
| 108.1 | A | 0.0531 | 2.994 | -0.0802 | 0.1870 |
| 109.9 | A | 0.0386 | 2.615 | -0.0972 | 0.1038 |
| 115.0 | A | 0.0251 | 2.945 | -0.0115 | 0.0784 |
| 115.4 | A | 0.0775 | 2.190 | 0.1236 | 0.1420 |
| 118.9 | A | 0.0978 | 2.613 | -0.1907 | 0.3110 |
| 125.5 | A | 0.0553 | 3.682 | -0.0673 | 0.2343 |
| 128.1 | A | 0.0797 | 3.567 | -0.1687 | 0.2842 |
| 131.9 | A | 0.1257 | 1.039 | 0.0877 | 0.0877 |
| 134.9 | A | 0.0742 | 1.896 | 0.0975 | 0.1109 |
| 136.1 | A | 0.1014 | 2.023 | -0.0088 | 0.2000 |
| 141.4 | A | 0.1120 | 1.062 | 0.0220 | 0.0931 |
| 141.9 | A | 0.1290 | 2.692 | -0.1659 | 0.2660 |
| 143.8 | A | 0.0913 | 1.925 | -0.1374 | 0.1374 |
| 151.2 | A | 0.0903 | 2.338 | -0.0223 | 0.1435 |
| 154.8 | A | 0.0669 | 1.857 | 0.0607 | 0.0946 |
| 159.2 | A | 0.0789 | 2.237 | -0.0027 | 0.1106 |
| 160.7 | A | 0.1174 | 3.440 | 0.1006 | 0.3617 |
| 176.4 | A | 0.1231 | 2.484 | -0.0624 | 0.2120 |
| 178.2 | A | 0.1308 | 2.886 | 0.1216 | 0.1579 |
| 179.8 | A | 0.0982 | 1.913 | -0.0990 | 0.0990 |
| 200.0 | A | 0.0944 | 2.299 | -0.0022 | 0.0736 |
| 214.0 | A | 0.1441 | 2.710 | 0.1172 | 0.1439 |
| 219.0 | A | 0.1882 | 3.442 | -0.0593 | 0.2301 |
| 222.5 | A | 0.3194 | 1.236 | -0.0130 | 0.1816 |
| 228.8 | A | 0.0415 | 1.048 | 0.0025 | 0.0119 |
| 233.2 | A | 0.3553 | 1.527 | 0.0743 | 0.1314 |
| 236.5 | A | 0.3095 | 3.400 | 0.1400 | 0.2371 |
| 238.8 | A | 0.3081 | 3.819 | -0.1728 | 0.2304 |
| 244.2 | A | 0.2060 | 3.882 | 0.2238 | 0.2293 |
| 245.2 | A | 0.3097 | 3.859 | 0.0100 | 0.2977 |
| 248.3 | A | 0.1877 | 1.836 | -0.0230 | 0.1045 |
| 258.2 | A | 0.2209 | 2.620 | -0.0010 | 0.1194 |
| 259.7 | A | 0.1825 | 3.426 | 0.0478 | 0.1643 |
| 267.0 | A | 0.7348 | 2.869 | 0.0427 | 0.5439 |
| 275.7 | A | 0.5944 | 1.711 | -0.0145 | 0.1924 |
| 279.2 | A | 0.1835 | 1.485 | -0.0042 | 0.0493 |
| 281.0 | A | 0.3247 | 2.650 | -0.0206 | 0.1786 |
| 284.6 | A | 0.0438 | 3.637 | 0.0190 | 0.0206 |
| 289.5 | A | 0.2156 | 1.664 | -0.0003 | 0.0598 |
| 299.1 | A | 0.1902 | 3.848 | 0.0043 | 0.1962 |
| 304.4 | A | 0.2796 | 2.386 | 0.0473 | 0.1190 |
| 307.9 | A | 0.9715 | 4.672 | -0.0661 | 0.6731 |
| 314.2 | A | 0.3636 | 2.923 | -0.0686 | 0.2254 |
| 324.9 | A | 0.5743 | 1.611 | -0.0658 | 0.1359 |
| 330.8 | A | 0.3442 | 2.024 | -0.0034 | 0.1161 |
| 335.0 | A | 0.1789 | 2.211 | -0.0644 | 0.0644 |
| 335.6 | A | 0.2973 | 1.494 | -0.0185 | 0.0965 |
| 339.7 | A | 0.3039 | 1.999 | -0.0441 | 0.0710 |
| 341.3 | A | 0.1976 | 1.490 | -0.0085 | 0.0372 |
| 341.9 | A | 0.4073 | 2.412 | 0.2077 | 0.2077 |
| 346.6 | A | 0.2590 | 2.727 | -0.0027 | 0.0959 |
| 351.8 | A | 0.1492 | 2.249 | 0.0021 | 0.0541 |
| 354.1 | A | 0.7805 | 1.314 | -0.0513 | 0.1262 |
| 360.5 | A | 0.2139 | 2.424 | 0.0250 | 0.0584 |
| 363.3 | A | 0.3183 | 2.240 | -0.0279 | 0.0838 |
| 364.3 | A | 0.2227 | 3.118 | -0.0257 | 0.0812 |
| 368.3 | A | 0.1175 | 2.162 | 0.0280 | 0.0280 |
| 371.1 | A | 0.0822 | 2.379 | 0.0004 | 0.0223 |
| 374.6 | A | 0.1340 | 2.961 | -0.0228 | 0.0393 |
| 376.2 | A | 0.2932 | 1.991 | -0.0097 | 0.0796 |
| 378.6 | A | 0.1282 | 4.008 | 0.0017 | 0.0629 |
| 382.2 | A | 0.3324 | 3.458 | 0.0236 | 0.0969 |
| 383.0 | A | 0.5185 | 1.563 | 0.0090 | 0.1381 |
| 385.3 | A | 0.4425 | 2.689 | 0.0237 | 0.1192 |
| 386.3 | A | 0.1194 | 3.023 | 0.0000 | 0.0527 |
| 388.7 | A | 0.2947 | 2.658 | 0.0305 | 0.0951 |
| 389.1 | A | 0.1809 | 4.944 | -0.0287 | 0.0878 |
| 392.8 | A | 0.4296 | 4.000 | 0.0568 | 0.1519 |
| 397.6 | A | 0.2481 | 5.143 | -0.0045 | 0.1018 |
| 398.2 | A | 0.1791 | 4.690 | 0.0589 | 0.1319 |
| 400.3 | A | 0.2941 | 5.401 | 0.0251 | 0.2205 |
| 402.4 | A | 0.5248 | 2.308 | 0.0004 | 0.1831 |
| 406.0 | A | 0.4464 | 3.931 | 0.0251 | 0.2524 |
| 408.0 | A | 0.4581 | 3.700 | 0.0836 | 0.1453 |
| 414.7 | A | 0.4475 | 1.615 | -0.0750 | 0.0750 |
| 417.6 | A | 0.3469 | 5.954 | 0.0357 | 0.1490 |
| 422.1 | A | 0.2252 | 4.778 | 0.0348 | 0.0965 |
| 425.6 | A | 0.0494 | 2.881 | 0.0056 | 0.0103 |
| 427.9 | A | 0.1610 | 4.219 | -0.0221 | 0.0857 |
| 434.2 | A | 0.5228 | 2.310 | -0.0112 | 0.0918 |
| 436.5 | A | 0.1965 | 4.287 | 0.0712 | 0.0712 |
| 439.2 | A | 0.1524 | 4.579 | -0.0361 | 0.0433 |
| 448.1 | A | 0.6804 | 4.205 | 0.0070 | 0.2438 |
| 531.3 | A | 0.2198 | 6.760 | 0.0828 | 0.1270 |
| 546.5 | A | 0.2489 | 4.773 | 0.0197 | 0.0693 |
| 561.2 | A | 0.2149 | 3.310 | -0.0011 | 0.0320 |
| 573.2 | A | 0.2138 | 6.740 | 0.0452 | 0.0507 |
| 780.7 | A | 2.7286 | 12.423 | 1.1332 | 1.1332 |
| 807.2 | A | 1.9602 | 8.315 | -0.3427 | 0.4481 |
| 827.4 | A | 0.7239 | 8.937 | -0.1517 | 0.1517 |
| 836.1 | A | 0.5051 | 15.044 | -0.1383 | 0.1470 |
| 880.1 | A | 0.3009 | 15.950 | -0.0232 | 0.0971 |
| 898.5 | A | 0.4983 | 20.277 | -0.0755 | 0.2190 |
| 923.1 | A | 0.3753 | 26.708 | 0.0797 | 0.0968 |
| 924.8 | A | 0.2417 | 13.408 | -0.0053 | 0.0588 |
| 937.0 | A | 0.5620 | 34.865 | 0.0169 | 0.3849 |
| 939.0 | A | 0.8416 | 18.270 | -0.0689 | 0.2448 |
| 946.9 | A | 1.0830 | 12.004 | -0.0125 | 0.2823 |
| 951.9 | A | 0.6609 | 9.722 | 0.0198 | 0.1332 |
| 959.9 | A | 0.9132 | 25.833 | 0.1688 | 0.3997 |
| 964.7 | A | 1.0068 | 12.323 | 0.0012 | 0.2553 |
| 967.0 | A | 0.6129 | 4.574 | -0.0081 | 0.0419 |
| 972.7 | A | 0.8143 | 7.981 | -0.0247 | 0.1326 |
| 975.4 | A | 1.4065 | 13.361 | -0.0248 | 0.3075 |
| 980.0 | A | 0.1129 | 15.774 | 0.0014 | 0.0330 |
| 987.7 | A | 0.1366 | 4.117 | -0.0017 | 0.0067 |
| 990.4 | A | 0.8396 | 9.494 | 0.0095 | 0.1201 |
| 995.7 | A | 0.8971 | 9.784 | 0.0018 | 0.2404 |
| 1001.7 | A | 1.1163 | 7.842 | 0.0012 | 0.1235 |
| 1006.4 | A | 0.1818 | 6.774 | 0.0167 | 0.0256 |
| 1008.3 | A | 0.6729 | 6.521 | -0.0081 | 0.0696 |
| 1014.6 | A | 0.7305 | 8.197 | -0.0213 | 0.0783 |
| 1034.9 | A | 0.3355 | 7.540 | 0.0077 | 0.0437 |
| 1045.4 | A | 0.2079 | 3.550 | -0.0040 | 0.0146 |
| 1050.1 | A | 0.1008 | 6.979 | -0.0001 | 0.0097 |

Together with the electrons' part, the tensor at zero strain is:

```
 6.109   5.256   3.959
 0.585   1.449  -1.494
 1.105   1.516  -1.209
-4.325  -1.484   1.320
 2.509  -3.766  -0.252
 4.329   0.942  -5.435
```

So r₁₁ is 4.569 from the electrons plus 1.540 from the ions, or 6.109 pm/V. The bound on d gives an error of 0.164, an error of 1.75 Å² in each atom's Raman slopes 0.429, the tests of the frequencies 0.006 and the error of ε∞ 0.060, which is 0.463 in quadrature. A slow field also strains the crystal, which adds a part that isn't included. The light's frequency is taken as zero.

The error bars are numerical, and rounded up. They leave out the functional's own error, which is usually the larger, and all effects of temperature.
